# Thermoelectric transport: AlAsXeO5, polymorph S6

The bands are VASP's, in r²SCAN, with a Hubbard U where the polymorph has one.

The nominal charges in AlAsXeO5 are Al +3, As +5, Xe +2 and O -2.

Flat bands
The holes and the electrons of S6 have a mass over 30, so a band's Seebeck coefficient doesn't apply to them.

Spins
No Hubbard term is added. The moments were started opposed, as in the lowest of the calculated orders, and the cell ended with 0.0 μB. That state is kept at every temperature.

No power factor or zT
Neither is given for holes and electrons, since their scattering wasn't calculated.
